# A search under pressure: Be6Si2SeCl24

DFT here is VASP in r²SCAN+rVV10.

S802 at 12 GPa, as DFT relaxed it:
Cm; a 6.356, b 19.171, c 9.277, α 90.0, β 91.0, γ 90.0
Be 4b 0.521 0.084 0.514
Be 4b 0.019 0.084 0.518
Be 4b 0.010 0.250 0.524
Si 4b 0.258 0.165 0.017
Se 2a 0.850 0.000 0.052
Cl 4b 0.263 0.248 0.144
Cl 4b 0.254 0.080 0.144
Cl 4b 0.770 0.083 0.644
Cl 4b 0.277 0.084 0.642
Cl 4b 0.014 0.168 0.395
Cl 4b 0.511 0.169 0.393
Cl 2a 0.068 0.000 0.858
Cl 4b 0.002 0.166 0.891
Cl 4b 0.262 0.251 0.652
Cl 4b 0.511 0.164 0.892
Cl 4b 0.743 0.097 0.162
Cl 2a 0.515 0.000 0.387
Cl 2a 0.015 0.000 0.390
Cl 2a 0.575 0.000 0.914
Be has 4 Cl at 1.97–2.00 Å; Si has 4 Cl at 1.99–2.01 Å; Se has 4 Cl at 2.15–2.29 Å.

VASP's OSZICAR for S802 at 12 GPa, and the stress from its OUTCAR, to which the script adds a correction for the finite basis (the Pulay stress):
       N       E                     dE             d eps       ncg     rms          rms(c)
DAV:   1    -0.236892308569E+03   -0.23689E+03   -0.63025E+00  5384   0.904E+00    0.488E+00
DAV:   2    -0.236871176788E+03    0.21132E-01   -0.16853E-01  5968   0.123E+00    0.304E+00
DAV:   3    -0.236869852276E+03    0.13245E-02   -0.58482E-02  5704   0.751E-01    0.545E-01
DAV:   4    -0.236870091861E+03   -0.23958E-03   -0.12957E-02  6064   0.350E-01    0.250E-01
DAV:   5    -0.236869927880E+03    0.16398E-03   -0.23856E-03  5952   0.131E-01    0.148E-01
DAV:   6    -0.236869909063E+03    0.18817E-04   -0.30470E-04  6120   0.485E-02    0.641E-02
DAV:   7    -0.236869885879E+03    0.23184E-04   -0.79811E-05  6272   0.387E-02    0.244E-02
DAV:   8    -0.236869887494E+03   -0.16152E-05   -0.65987E-05  5936   0.215E-02
   1 F= -.23686989E+03 E0= -.23686989E+03  d E =-.249743E-14
  in kB     116.67848   120.12249   120.02360    -0.00000     0.00000     0.06594
  external pressure =      118.94 kB  Pullay stress =        0.00 kB

S805 at 12 GPa, as DFT relaxed it:
P1; a 4.529, b 11.573, c 11.676, α 71.2, β 79.1, γ 79.7
Be 0.253 0.581 0.916
Be 0.748 0.748 0.750
Be 0.250 0.246 0.251
Be 0.756 0.412 0.083
Be 0.237 0.921 0.584
Be 0.745 0.085 0.418
Si 0.506 0.163 0.833
Si 0.492 0.832 0.165
Se 0.559 0.541 0.491
Cl 0.063 0.601 0.770
Cl 0.930 0.897 0.732
Cl 0.430 0.069 0.564
Cl 0.562 0.100 0.271
Cl 0.670 0.811 0.315
Cl 0.344 0.379 0.517
Cl 0.814 0.853 0.020
Cl 0.089 0.658 0.480
Cl 0.064 0.264 0.104
Cl 0.940 0.562 0.061
Cl 0.437 0.729 0.897
Cl 0.543 0.772 0.604
Cl 0.704 0.463 0.673
Cl 0.311 0.015 0.854
Cl 0.862 0.509 0.330
Cl 0.188 0.308 0.815
Cl 0.051 0.938 0.438
Cl 0.943 0.230 0.399
Cl 0.446 0.393 0.229
Cl 0.563 0.432 0.938
Cl 0.693 0.142 0.981
Cl 0.309 0.681 0.187
Cl 0.819 0.187 0.685
Cl 0.178 0.979 0.145
Be has 4 Cl at 1.97–2.01 Å; Si has 4 Cl at 1.98–2.00 Å; Se has 4 Cl at 2.17–2.31 Å.

VASP's OSZICAR for S805 at 12 GPa, and the stress from its OUTCAR, to which the script adds a correction for the finite basis (the Pulay stress):
       N       E                     dE             d eps       ncg     rms          rms(c)
DAV:   1    -0.236766686567E+03   -0.23677E+03   -0.63138E+00  3552   0.908E+00    0.490E+00
DAV:   2    -0.236748470806E+03    0.18216E-01   -0.14943E-01  3920   0.117E+00    0.304E+00
DAV:   3    -0.236747510776E+03    0.96003E-03   -0.54562E-02  3840   0.710E-01    0.497E-01
DAV:   4    -0.236747631062E+03   -0.12029E-03   -0.99212E-03  3968   0.313E-01    0.247E-01
DAV:   5    -0.236747495727E+03    0.13533E-03   -0.22643E-03  3936   0.126E-01    0.145E-01
DAV:   6    -0.236747483531E+03    0.12197E-04   -0.26754E-04  4056   0.474E-02    0.632E-02
DAV:   7    -0.236747456429E+03    0.27101E-04   -0.77631E-05  4128   0.394E-02    0.240E-02
DAV:   8    -0.236747457939E+03   -0.15095E-05   -0.68676E-05  3880   0.217E-02
   1 F= -.23674746E+03 E0= -.23674746E+03  d E =-.186251E-13
  in kB     120.05929   120.11601   120.30023    -0.04880     0.04331    -0.03711
  external pressure =      120.16 kB  Pullay stress =        0.00 kB

P1 at 12 GPa, as DFT relaxed it:
P1; a 6.359, b 9.803, c 10.103, α 71.7, β 71.7, γ 89.1
Be 0.578 0.445 0.127
Be 0.076 0.440 0.126
Be 0.907 0.446 0.460
Be 0.411 0.451 0.456
Be 0.255 0.446 0.792
Be 0.755 0.445 0.791
Si 0.503 0.943 0.797
Si 0.172 0.944 0.456
Se 0.753 0.979 0.113
Cl 0.648 0.316 0.001
Cl 0.681 0.576 0.415
Cl 0.473 0.321 0.336
Cl 0.849 0.571 0.082
Cl 0.283 0.070 0.244
Cl 0.740 0.817 0.836
Cl 0.444 0.069 0.924
Cl 0.503 0.785 0.178
Cl 0.976 0.318 0.336
Cl 0.023 0.573 0.751
Cl 0.317 0.322 0.664
Cl 0.171 0.574 0.418
Cl 0.601 0.072 0.588
Cl 0.004 0.841 0.160
Cl 0.780 0.088 0.271
Cl 0.898 0.820 0.498
Cl 0.812 0.319 0.667
Cl 0.343 0.568 0.082
Cl 0.150 0.314 0.000
Cl 0.525 0.574 0.749
Cl 0.978 0.088 0.883
Cl 0.406 0.817 0.501
Cl 0.106 0.072 0.579
Cl 0.231 0.818 0.838
Be has 4 Cl at 1.97–2.00 Å; Si has 4 Cl at 1.99–2.01 Å; Se has 4 Cl at 2.15–2.28 Å.

VASP's OSZICAR for P1 at 12 GPa, and the stress from its OUTCAR, to which the script adds a correction for the finite basis (the Pulay stress):
       N       E                     dE             d eps       ncg     rms          rms(c)
DAV:   1    -0.236883588889E+03   -0.23688E+03   -0.63035E+00  5680   0.903E+00    0.488E+00
DAV:   2    -0.236862468115E+03    0.21121E-01   -0.16593E-01  6320   0.122E+00    0.304E+00
DAV:   3    -0.236861324298E+03    0.11438E-02   -0.58349E-02  6032   0.748E-01    0.539E-01
DAV:   4    -0.236861553566E+03   -0.22927E-03   -0.12624E-02  6424   0.347E-01    0.249E-01
DAV:   5    -0.236861392503E+03    0.16106E-03   -0.23349E-03  6304   0.130E-01    0.147E-01
DAV:   6    -0.236861375957E+03    0.16547E-04   -0.29925E-04  6456   0.482E-02    0.632E-02
DAV:   7    -0.236861354050E+03    0.21906E-04   -0.77198E-05  6656   0.380E-02    0.237E-02
DAV:   8    -0.236861355648E+03   -0.15980E-05   -0.62908E-05  6288   0.210E-02
   1 F= -.23686136E+03 E0= -.23686136E+03  d E =-.174164E-15
  in kB     116.34602   120.58439   119.93882     0.07157    -0.16965    -0.02071
  external pressure =      118.96 kB  Pullay stress =        0.00 kB

SeCl4 at 12 GPa, as DFT relaxed it:
C2/c; a 14.596, b 9.056, c 13.092, α 90.0, β 116.7, γ 90.0
Se 8f 0.644 0.521 0.822
Se 8f 0.000 0.727 0.894
Cl 8f 0.252 0.011 0.003
Cl 8f 0.752 0.502 0.750
Cl 8f 0.629 0.762 0.811
Cl 8f 0.141 0.734 0.822
Cl 8f 0.500 0.517 0.886
Cl 8f 0.000 0.489 0.875
Cl 8f 0.875 0.744 0.940
Cl 8f 0.626 0.242 0.064
Se has 3 or 6 Cl at 2.16–2.60 Å (and the next at 2.63).

VASP's OSZICAR for SeCl4 at 12 GPa, and the stress from its OUTCAR, to which the script adds a correction for the finite basis (the Pulay stress):
       N       E                     dE             d eps       ncg     rms          rms(c)
DAV:   1    -0.310423350215E+03   -0.31042E+03   -0.69288E+00  3784   0.879E+00    0.446E+00
DAV:   2    -0.310373828295E+03    0.49522E-01   -0.17635E-01  4200   0.156E+00    0.256E+00
DAV:   3    -0.310385600961E+03   -0.11773E-01   -0.10372E-01  4216   0.812E-01    0.740E-01
DAV:   4    -0.310384898079E+03    0.70288E-03   -0.17642E-02  4000   0.469E-01    0.322E-01
DAV:   5    -0.310385127415E+03   -0.22934E-03   -0.30269E-03  4016   0.155E-01    0.123E-01
DAV:   6    -0.310385165575E+03   -0.38160E-04   -0.33472E-04  4528   0.492E-02    0.440E-02
DAV:   7    -0.310385172746E+03   -0.71713E-05   -0.47873E-05  3664   0.174E-02
   1 F= -.31038517E+03 E0= -.31038517E+03  d E =-.263411E-16
  in kB     119.96815   120.28611   118.94323     0.00000     0.00000    -0.11601
  external pressure =      119.73 kB  Pullay stress =        0.00 kB

BeCl2 at 12 GPa, as DFT relaxed it:
I41/acd (origin choice 1); a 9.099, b 9.099, c 18.027, α 90.0, β 90.0, γ 90.0
Be 32g 0.125 0.620 0.188
Cl 16e 0.247 0.250 0.375
Cl 16d 0.500 0.000 0.378
Cl 32g 0.253 0.004 0.500
Be has 4 Cl at 1.97–1.98 Å.

VASP's OSZICAR for BeCl2 at 12 GPa, and the stress from its OUTCAR, to which the script adds a correction for the finite basis (the Pulay stress):
       N       E                     dE             d eps       ncg     rms          rms(c)
DAV:   1    -0.328171353133E+03   -0.32817E+03   -0.88827E+00  2376   0.890E+00    0.509E+00
DAV:   2    -0.328176114006E+03   -0.47609E-02   -0.13775E-01  2808   0.942E-01    0.273E+00
DAV:   3    -0.328174023693E+03    0.20903E-02   -0.39433E-02  2584   0.483E-01    0.714E-01
DAV:   4    -0.328175478721E+03   -0.14550E-02   -0.40997E-03  2880   0.162E-01    0.146E-01
DAV:   5    -0.328175335799E+03    0.14292E-03   -0.40256E-04  2680   0.455E-02    0.708E-02
DAV:   6    -0.328175339074E+03   -0.32750E-05   -0.16252E-04  2672   0.255E-02    0.228E-02
DAV:   7    -0.328175337608E+03    0.14659E-05   -0.13701E-05  1536   0.110E-02
   1 F= -.32817534E+03 E0= -.32817534E+03  d E =-.598495E-13
  in kB     119.59573   119.59573   119.84980     0.00000     0.00000     0.00000
  external pressure =      119.68 kB  Pullay stress =        0.00 kB

SiCl4 at 12 GPa, as DFT relaxed it:
C2/c; a 10.159, b 4.550, c 9.067, α 90.0, β 116.6, γ 90.0
Si 4e 0.000 0.745 0.750
Cl 8f 0.372 0.495 0.812
Cl 8f 0.872 0.505 0.059
Si has 4 Cl at 1.99 Å.

VASP's OSZICAR for SiCl4 at 12 GPa, and the stress from its OUTCAR, to which the script adds a correction for the finite basis (the Pulay stress):
       N       E                     dE             d eps       ncg     rms          rms(c)
DAV:   1    -0.761936831019E+02   -0.76194E+02   -0.19708E+00  4625   0.845E+00    0.358E+00
DAV:   2    -0.761852218555E+02    0.84612E-02   -0.43879E-02  4968   0.102E+00    0.239E+00
DAV:   3    -0.761854844780E+02   -0.26262E-03   -0.18098E-02  5233   0.579E-01    0.132E-01
DAV:   4    -0.761851762770E+02    0.30820E-03   -0.13747E-03  5016   0.188E-01    0.102E-01
DAV:   5    -0.761851726937E+02    0.35833E-05   -0.23365E-04  5332   0.604E-02    0.494E-02
DAV:   6    -0.761851804277E+02   -0.77339E-05   -0.22273E-05  5304   0.225E-02    0.176E-02
DAV:   7    -0.761851802381E+02    0.18957E-06   -0.32279E-06  3793   0.114E-02
   1 F= -.76185180E+02 E0= -.76185180E+02  d E =-.214605E-12
  in kB     119.62057   119.54955   119.48882     0.00000    -0.00000    -0.01406
  external pressure =      119.55 kB  Pullay stress =        0.00 kB
